# Thermal conductivity of the lattice: ZrTa2In3F23, polymorph F3

The nominal charges in ZrTa2In3F23 are Zr +4, Ta +5, In +3 and F -1.

Thermal conductivity of the lattice of polymorph F3, from three-phonon and isotope scattering in the learned potential (phono3py, relaxation times, with the terms between branches)
Polymorph F3's values are those of ordering F3-1 (P1, 58 atoms) alone. It stands for 100% of the weight at 300 K, which is its own and that of any other orderings that weren't calculated and are assigned to it. It is periodic, so disorder among the sites isn't included.
| T (K) | Mean over directions (W/(m K)) | Share from coherence between branches |
| --- | --- | --- |
| 100 | 1.92 | 13% |
| 200 | 1.24 | 36% |
| 300 | 1.08 | 51% |
| 600 | 0.944 | 72% |
| 900 | 0.907 | 80% |

At 300 K, in W/(m K)
| Mean | Error bar | Along a | Along b | Along c | Mean with 30 nm grains |
| --- | --- | --- | --- | --- | --- |
| 1.1 | ±0.7 | 1.41 | 1.10 | 0.772 | 0.827 |

Sources of the error bar of F3, added in quadrature
| Source | Arithmetic | Change (W/(m K)) |
| --- | --- | --- |
| Mesh, carried on to an endless one | (1.076 − 0.792)/(∛(84/30) − 1) | 0.694 |
| Range of the constants | 0.781 − 0.792 | −0.011 |

Diffusivity κ/C and effusivity √(κC) of F3, from the mean conductivity and the harmonic heat capacity
| T (K) | κ (W/(m K)) | C (MJ/(m³ K)) | Diffusivity (mm²/s) | Effusivity (W √s/(m² K)) |
| --- | --- | --- | --- | --- |
| 100 | 1.92 | 1.19 | 1.61 | 1510 |
| 300 | 1.08 | 2.31 | 0.466 | 1580 |
| 600 | 0.944 | 2.66 | 0.355 | 1580 |

The modes of F3 at 300 K, with medians weighted by the heat carried as particles
| Median frequency (THz) | Speed (km/s) | Lifetime (ps) | Mean free path (nm) |
| --- | --- | --- | --- |
| 0.3 | 6.58 | 4.9 | 37 |

Anharmonicity of F3
| T (K) | Width ÷ frequency, capped at 100%, mean by heat capacity | Heat capacity in overdamped modes | Anharmonic share of the rms force |
| --- | --- | --- | --- |
| 100 | 2.1% | 0.0% | 21% |
| 300 | 5.8% | 0.0% | 43% |
| 600 | 11.0% | 0.0% | 53% |

Limits and warnings
The bar is the mean's alone, and covers the mesh and the range of the third-order constants, but those constants weren't tested against DFT for F3. It doesn't cover the harmonic supercell's size, four-phonon scattering, the shift of frequencies with temperature or defects, which may matter more.
The formula for the coherence counts beating within one layer, chain or molecular unit as flow, even where no force joins that unit to the next. So it can overstate the conductivity across weak bonds, and with it the mean, which the bar doesn't cover.
In F3 a coarser mesh changes the value at 300 K by −26%, so it isn't converged to better than that.
In F3 a single mode and its images carry 17% of the particle part, which a finer mesh may change.
With the force constants interpolated between the supercell's own wave vectors, F3 has imaginary modes down to 0.70i THz, which are left out of any sum that meets them. At q = (−1/9, 1/9, 1/3) in the conventional cell's reciprocal axes, interpolation gives 0.70i THz, and a supercell that holds that wave vector gives 0.50 THz. So that mode is an artefact of the interpolation. False softness tends to overstate the atoms' thermal motion, and makes other values that hang on the lowest modes less sure.
In F3 43% of the rms force at 300 K isn't harmonic, so its values at that temperature and above are rough.
No separate long-range electric term is added to the phonons, so the splitting of longitudinal from transverse optical modes is missing at Γ and rough near it.
The values are for a perfect crystal, and assume that the phase survives at each temperature.

Wall time and hardware
The test of anharmonicity, the third-order constants and phono3py's three runs, in the learned potential, for F3 (58 atoms in the cell): 2,225 s on one H100 and 20 CPU cores, both shared with up to five other calculations.




Further known sources of error: the mesh of k-points or wave vectors.